# Fermi surface and conduction: Fr5Hg, polymorph S142

Fr5Hg is treated as an alloy, with no charges.

The Fermi surface of state S142, which stands for 100% of the polymorph at 300 K (VASP, r²SCAN without spin polarisation or U; no spin–orbit coupling; BoltzTraP2; directions are Cartesian; ± is the change on a mesh twice as coarse)
| Quantity at 300 K | Value |
| --- | --- |
| Bands that are partly filled | 15 |
| The widest one's width (eV) | 1.74 |
| States per eV and atom | 0.99 ± 0.11 |
| Mean σ/τ (10¹⁹ S/(m s)) | 7.5 ± 1.8 |
| Unscreened plasma energy along (−0.01, −0.03, 1.00) (eV) | 1.49 ± 0.18 |
| Unscreened plasma energy along (−0.12, 0.99, 0.02) (eV) | 2.0 ± 0.4 |
| Unscreened plasma energy along (0.99, 0.12, 0.02) (eV) | 2.18 ± 0.18 |
| Root mean square speed (10⁶ m/s) | 0.37 |
| Resistivity times free path, for grains side by side (10⁻¹⁶ Ω m²) | 54 ± 10 |
| Seebeck coefficient with one time between collisions (μV/K) | +6 ± 5 |

Conditions
Two bands touch within 0.1 eV of the Fermi level. The Fourier series rounds that crossing, which tends to make the density of states too high and the speeds too low. Spin–orbit coupling, which is strong on Hg and Fr, may split bands and reshape the sheets.

Wall time and hardware
VASP, r²SCAN, the density and the bands on the dense mesh, with their sums; 24 atoms; 10096 s on 60 CPUs (AMD EPYC)
